# Powder patterns and thermal motion: SrEuCdSe3O9, polymorph S790

DFT here is VASP in r²SCAN+rVV10.

The nominal charges in SrEuCdSe3O9 are Sr +2, Eu +2, Cd +2, Se +4 and O -2.

Conventional cell of polymorph S790 at 300 K, from DFT's static cell and the learned potential's expansion by zero-point and thermal motion together
| Space group | a (Å) | b | c | α (°) | β | γ |
| --- | --- | --- | --- | --- | --- | --- |
| P1 | 6.544 | 10.302 | 13.907 | 83.6 | 80.7 | 73.6 |

Its highest X-ray peaks from 2θ = 3.1° to 70°, simulated for a wavelength of 1.5406 Å and lines 0.12° wide, each given by the reflection that adds the most at its top, and how far the learned potential's own cell would shift that
| h k l | d (Å) | 2θ (°) | Peak's height (highest = 100) | Shift in 2θ (°) |
| --- | --- | --- | --- | --- |
| 1 3 0 | 3.296 | 27.03 | 100 | −0.02 |
| 1 1 4 | 3.231 | 27.59 | 84 | 0.02 |
| 2 0 0 | 3.109 | 28.69 | 62 | −0.18 |
| 2 1 −2 | 2.749 | 32.54 | 48 | −0.22 |
| 0 2 −4 | 2.725 | 32.84 | 64 | −0.07 |
| 1 4 4 | 2.174 | 41.50 | 56 | 0.07 |

Mean square displacements in S790 at 300 K, in the learned potential (Å²)
| O | Se | Sr | Cd | Eu |
| --- | --- | --- | --- | --- |
| 0.0135 | 0.0078 | 0.0098 | 0.0110 | 0.0091 |

Limits and warnings
Texture, absorption, anomalous scattering and diffuse scattering are left out.
The neutron pattern is the nuclei's alone, with no magnetic lines.
Neutrons are strongly absorbed by natural Cd and Eu, and that absorption is left out.
With the force constants interpolated between the supercell's own wave vectors, S790 has imaginary modes down to 0.26i THz, which are left out of any sum that meets them. At q = (−1/12, 1/12, 1/6) in the conventional cell's reciprocal axes, interpolation gives 0.26i THz, and a supercell that holds that wave vector gives 0.46 THz. So that mode is an artefact of the interpolation.
For Cd in S790 44% of the rms force isn't harmonic at 300 K, so that element's motion is rough from there.
No separate long-range electric term is added to the phonons, so the splitting of longitudinal from transverse optical modes is missing at Γ and rough near it.
